# A search for the voltage window for S44: KSe5Br3N4O3

Its self-consistent runs, the preliminary ones and those for corrections included. Energies and band edges depend on the cutoff and k-points, and different programs and functionals share no zero
| Program | Functional | Cutoff (eV) | Cell | Å³/atom | k-points | Energy (eV) | Pressure (GPa) | Largest force (eV/Å) |
| --- | --- | --- | --- | --- | --- | --- | --- | --- |
| VASP | r2scan+rvv10 (spin) | 500 | N4 | 22.291 | 15 | −36.05273 |  | 0.8849 |
| VASP | r2scan+rvv10 | 600 | N4 | 20.298 | 9 | −36.10098 | 0.019 | 0.0264 |
| VASP | r2scan+rvv10 | 600 | N4 | 20.020 | 9 | −36.10134 | 0.048 | 0.0305 |
| VASP | r2scan+rvv10 | 600 | N4 | 20.020 | 39 | −36.10165 | −0.016 | 0.0299 |
| VASP | r2scan+rvv10 (spin) | 500 | Se8O16 | 15.414 | 7 | −223.52324 |  | 0.1769 |
| VASP | r2scan+rvv10 | 600 | Se8O16 | 14.462 | 5 | −223.63395 | 0.028 | 0.0123 |
| VASP | r2scan+rvv10 | 600 | Se8O16 | 14.462 | 12 | −223.63981 | 0.015 | 0.0177 |
| VASP | r2scan+rvv10 (spin) | 500 | K2Se1Br6 | 32.068 | 3 | −117.97140 |  | 0.0354 |
| VASP | r2scan+rvv10 | 600 | K2Se1Br6 | 30.701 | 3 | −118.00262 | 0.041 | 0.0062 |
| VASP | r2scan+rvv10 | 600 | K2Se1Br6 | 30.701 | 8 | −117.99000 | 0.078 | 0.0184 |
| VASP | r2scan+rvv10 (spin) | 500 | K1Br1 | 36.099 | 8 | −25.18646 |  | 0.0000 |
| VASP | r2scan+rvv10 | 600 | K1Br1 | 34.927 | 8 | −25.19224 | 0.014 | 0.0000 |
| VASP | r2scan+rvv10 | 600 | K1Br1 | 34.927 | 20 | −25.19265 | 0.019 | 0.0000 |
| VASP | r2scan+rvv10 (spin) | 500 | Se8Br32 | 36.226 | 3 | −536.85708 |  | 0.2259 |
| VASP | r2scan+rvv10 | 600 | Se8Br32 | 30.928 | 2 | −537.73952 | −0.013 | 0.0207 |
| VASP | r2scan+rvv10 | 600 | Se8Br32 | 30.928 | 8 | −537.76558 | −0.007 | 0.0196 |
